# Thermal expansion and heat capacity: Fr3Pd5, polymorph S116

Fr3Pd5 is treated as an alloy, with no charges.

Thermal expansion and heat capacity of polymorph S116, from harmonic phonons in PET-MAD
| At 300 K | Value | Error bar | The bar covers |
| --- | --- | --- | --- |
| Volume expansion, first order (10⁻⁶/K) | 39.5 | ±103.1 | supercell, mesh and strain; the two theories; the potential against DFT |
| Volume expansion, quasi-harmonic over volume (10⁻⁶/K) | 142.0 | ±127.1 | the two theories; the fit's range; the potential against DFT |
| Grüneisen parameter, αBV/Cv | 0.69 | ±1.81 | supercell, mesh and strain; the two theories; the potential against DFT |
| Cp (J/(K mol of atoms)) | 25.80 | ±1.98 | supercell, mesh and strain; the expansion's bar |
| Vibrational entropy (J/(K mol of atoms)) | 49.23 | ±1.30 | supercell, mesh and strain; the potential against DFT |
| Static bulk modulus (GPa) | 18.8 | ±1.9 | supercell, mesh and strain; the potential against DFT |
| Bulk modulus, quasi-harmonic over volume (GPa) | 8.1 | ±4.8 | the fit's range; the potential against DFT |
| Cp (J/(g K)) | 0.172 | ±0.013 | supercell, mesh and strain; the expansion's bar |
| Debye temperature of the hot limit, from the mean square frequency (K) | 214 | not calculated | nothing |

Linear expansion of S116 at 300 K, to first order (10⁻⁶/K)
| Run | Along a | Along b | Along c | Least principal value | Middle | Greatest |
| --- | --- | --- | --- | --- | --- | --- |
| Main | 19.8 | 15.3 | 64.4 | −57.4 | 19.7 | 77.1 |
| Repeated with other settings | 19.2 | 25.8 | 62.0 | −48.0 | 19.2 | 77.7 |

Against temperature
| T (K) | Volume expansion, first order (10⁻⁶/K) | Volume expansion, quasi-harmonic over volume (10⁻⁶/K) | Cp, first order (J/(g K)) | Bulk modulus, quasi-harmonic over volume (GPa) |
| --- | --- | --- | --- | --- |
| 100 | 32.3 | 26.6 | 0.140 | 15.4 |
| 200 | 38.1 | 60.9 | 0.164 | 11.6 |
| 300 | 39.5 | 142.0 | 0.172 | 8.1 |
| 400 | 40.0 | none | 0.177 | none |

Sources of the error bar on the first-order volume expansion of S116, added in quadrature
| Source | Arithmetic | Change (10⁻⁶/K) |
| --- | --- | --- |
| supercell, mesh and strain | 48.93 − 39.49 | 9.44 |
| the two theories | 141.98 − 39.49 | 102.49 |
| the potential against DFT | 39.49 × (1.11²/1.07 − 1) | 5.98 |

Limits and warnings
No bar covers anharmonicity beyond the quasi-harmonic level or the functional's error. The test against DFT enters only as overall ratios of the forces in a fixed cell, and strains nothing, so the potential's error can be far over these bars, most of all in the bulk modulus.
For these phonons DFT's structure of S116 was relaxed afresh in PET-MAD, which changed it by 6.7% in volume and up to 0.97 Å in an atom's place. The phonons are those of the result, which can differ from the search's structure too.
For Fr in S116 49% of the rms force isn't harmonic at 300 K, so that element's motion is rough from there.
Values above room temperature assume that the phase survives. The electrons' heat capacity is left out.

Potential
The potential here is PET-MAD (pet-mad-s v1.6.0), an open one that learned r²SCAN and covers these elements. It has no spin–orbit coupling, and no bar covers that. Fr is given a mass of 223.02, and the heat and damage of radioactive decay are left out.

Wall time and hardware
The relaxation and the phonons at rest, under strain and at each volume, with their tests, in PET-MAD, for S116 (16 atoms in the cell): 326 s on 60 CPU cores, of which the potential used 32.


Relaxed in PET-MAD, S116 has the same structure as S13, with no atom over 0.03 Å from its counterpart. So these values are that
  one structure's, and can't tell those polymorphs apart.